# Self-consistent phonons for TlPdCl3: TlPd2Cl5

Its self-consistent runs, the preliminary ones and those for corrections included. Energies and band edges depend on the cutoff and k-points, and different programs and functionals share no zero. A gap that is reported also takes in k-points off these meshes
| Program | Functional | Cutoff (eV) | Cell | Å³/atom | k-points | Energy (eV) | Band edges on its mesh (eV) | Pressure (GPa) | Largest force (eV/Å) |
| --- | --- | --- | --- | --- | --- | --- | --- | --- | --- |
| Our DFT code | r2scan+rvv10 | 500 | Tl2Pd2Cl6 | 24.511 | 16 | −43384.97588 | 5.5351 6.4553 | −0.053 | 0.0201 |
| Our DFT code | r2scan+rvv10 | 500 | Tl2Pd2Cl6 | 24.487 | 26 | −43384.98203 | 5.4547 6.4109 | 0.000 | 0.0000 |
| Our DFT code | r2scan+rvv10 | 500 | Tl2Pd2Cl6 | 24.487 | 26 | −43384.98203 | 5.4547 6.4109 | 0.000 | 0.0001 |
| Our DFT code | r2scan+rvv10 | 500 | Tl2Pd2Cl6 | 24.487 | 66 | −43384.98180 | 5.5783 6.4346 | 0.001 | 0.0002 |
| Our DFT code | r2scan+rvv10 | 500 | Tl2Pd2Cl6 | 24.487 | 53 | −43384.98185 | 5.5132 6.5059 | 0.001 | 0.0001 |
| Our DFT code | r2scan+rvv10 | 500 | Tl2Pd2Cl6 | 24.487 | 36 | −43384.98199 | 5.4759 6.5198 | 0.000 | 0.0003 |
| Our DFT code | r2scan+rvv10 | 500 | Tl6Pd6Cl18 | 26.949 | 12 | −130149.77551 | 4.6933 5.0400 | −0.327 | 3.5545 |
| Our DFT code | r2scan+rvv10 | 500 | Tl6Pd6Cl18 | 26.949 | 12 | −130150.91442 | 4.3421 5.4295 | 0.625 | 3.5926 |
| Our DFT code | r2scan+rvv10 | 500 | Tl6Pd6Cl18 | 26.949 | 12 | −130151.22036 | 4.3735 5.1327 | −0.992 | 2.9233 |
| Our DFT code | r2scan+rvv10 | 500 | Tl6Pd6Cl18 | 26.949 | 12 | −130150.36030 | 4.3116 5.3846 | 0.762 | 4.5203 |
| Our DFT code | r2scan+rvv10 | 500 | Tl6Pd6Cl18 | 26.949 | 12 | −130151.29503 | 4.2292 5.0970 | −1.086 | 2.9514 |
| Our DFT code | r2scan+rvv10 | 500 | Tl6Pd6Cl18 | 26.949 | 12 | −130151.66508 | 4.2426 5.2041 | −1.558 | 1.6755 |
| Our DFT code | r2scan+rvv10 | 500 | Tl6Pd6Cl18 | 26.949 | 12 | −130150.37879 | 4.5712 5.3170 | 0.234 | 4.5901 |
| Our DFT code | r2scan+rvv10 | 500 | Tl6Pd6Cl18 | 26.949 | 12 | −130150.26503 | 4.3669 5.1629 | −0.446 | 5.1785 |
| Our DFT code | r2scan+rvv10 | 500 | Tl6Pd6Cl18 | 26.949 | 12 | −130151.83101 | 4.3080 5.0817 | −1.392 | 2.8868 |
| Our DFT code | r2scan+rvv10 | 500 | Tl6Pd6Cl18 | 26.949 | 12 | −130151.24154 | 4.2157 5.0529 | −1.772 | 2.5219 |
